# The insertion of one atom for F3-1: K2AgPb3AuO6

Its self-consistent runs, the preliminary ones and those for corrections included. Energies and band edges depend on the cutoff and k-points, and different programs and functionals share no zero
| Program | Functional | Cutoff (eV) | Cell | Å³/atom | k-points | Energy (eV) | Pressure (GPa) | Largest force (eV/Å) |
| --- | --- | --- | --- | --- | --- | --- | --- | --- |
| VASP | r2scan+rvv10 | 600 | K2Ag1Pb3Au1O6H1 | 18.692 | 10 | −303.38843 | 0.119 | 0.6235 |
| VASP | r2scan+rvv10 (spin) | 600 | K2Ag1Pb3Au1O6H1 | 18.692 | 10 | −303.46649 | 0.148 | 0.5900 |
| VASP | r2scan+rvv10 (spin) | 600 | K2Ag1Pb3Au1O6H1 | 18.692 | 10 | −303.46649 | 0.155 | 0.5893 |
| VASP | r2scan+rvv10 (spin) | 600 | K2Ag1Pb3Au1O6H1 | 18.236 | 10 | −303.53604 | 0.008 | 0.0194 |
| VASP | r2scan+rvv10 | 600 | K2Ag1Pb3Au1O6H1 | 18.852 | 10 | −303.22638 | −0.010 | 1.9349 |
| VASP | r2scan+rvv10 (spin) | 600 | K2Ag1Pb3Au1O6H1 | 18.852 | 10 | −303.32457 | 0.067 | 1.9261 |
| VASP | r2scan+rvv10 (spin) | 600 | K2Ag1Pb3Au1O6H1 | 18.852 | 10 | −303.32457 | 0.069 | 1.9258 |
| VASP | r2scan+rvv10 (spin) | 600 | K2Ag1Pb3Au1O6H1 | 18.272 | 10 | −303.44134 | −0.002 | 0.0336 |
| VASP | r2scan+rvv10 (spin) | 600 | K2Ag1Pb3Au1O6H1 | 18.220 | 10 | −303.53613 | 0.031 | 0.0096 |
| VASP | r2scan+rvv10 (spin) | 600 | K2Ag1Pb3Au1O6H1 | 18.220 | 26 | −303.54050 | −0.003 | 0.0099 |
| VASP | r2scan+rvv10 | 600 | K2Ag1Pb3Au1O6 | 18.162 | 10 | −299.86228 | 0.021 | 0.0024 |
| VASP | r2scan+rvv10 | 600 | K2Ag1Pb3Au1O6 | 18.162 | 26 | −299.86694 | −0.011 | 0.0062 |
| VASP | r2scan+rvv10 (spin) | 600 | K2Ag1Pb3Au1O6 | 18.181 | 10 | −299.86169 | −0.057 | 0.0211 |
| VASP | r2scan+rvv10 (spin) | 600 | K2Ag1Pb3Au1O6 | 18.164 | 10 | −299.86183 | 0.015 | 0.0208 |
| VASP | r2scan+rvv10 | 600 | K2Ag1Pb3Au1O6 | 18.181 | 26 | −299.86656 | −0.094 | 0.0212 |
